# Inelastic neutron scattering: CsRbZn3AuH9, polymorph S148

The nominal charges in CsRbZn3AuH9 are Cs +1, Rb +1, Zn +2, Au +1 and H -1.

Inelastic neutron scattering of polymorph S148: peaks of a powder's coherent one-phonon spectrum at 20 K, from the learned potential's phonons, averaged over Q from 2 to 10 1/Å
A peak is a bin, 1.29 meV wide, that stands over three combined standard errors above the dip between it and any higher one. The search starts after the first bin that lies wholly above 0.1 THz, and at most the ten highest are listed. The spectrum is highest at 3.2 meV, with S = 0.1852 ±0.0041, but that bin doesn't pass this test, so the table omits it.
| Energy (meV) | THz | S (fm² per meV and atom) | Standard error of S over ten batches of directions |
| --- | --- | --- | --- |
| 16.1 | 3.91 | 0.0514 | ±0.0010 |
| 22.6 | 5.47 | 0.0449 | ±0.0005 |
| 30.4 | 7.34 | 0.0492 | ±0.0007 |
| 43.3 | 10.47 | 0.0347 | ±0.0009 |
| 52.3 | 12.65 | 0.0359 | ±0.0005 |
| 54.9 | 13.28 | 0.0334 | ±0.0009 |
| 65.2 | 15.78 | 0.0328 | ±0.0006 |
| 74.3 | 17.96 | 0.0428 | ±0.0009 |
| 76.9 | 18.59 | 0.0347 | ±0.0009 |
| 79.5 | 19.21 | 0.0375 | ±0.0008 |

Limits and warnings
The bars cover the sampling alone. Incoherent scattering, absorption, scattering by several phonons and the modes' widths are left out, as is which Q and E an instrument can reach.
For these phonons DFT's structure of S148 was relaxed afresh in the learned potential, which changed it by 0.0% in volume and up to 0.30 Å in an atom's place. The phonons are those of the result, which can differ from the search's structure too.
With the force constants interpolated between the supercell's own wave vectors, S148 has imaginary modes down to 0.29i THz, which are left out of any sum that meets them. At q = (1/2, 0, 1/2) in the conventional cell's reciprocal axes, interpolation gives 0.27i THz, and a supercell that holds that wave vector gives 0.27i THz. So the potential has a weak instability there, and values that hang on the lowest modes are unsure.
In S148 88% of the rms force at 100 K isn't harmonic, so its values at that temperature and above are rough.
No separate long-range electric term is added to the phonons, so the splitting of longitudinal from transverse optical modes is missing at Γ and rough near it.
Ordinary hydrogen scatters mostly incoherently, so a measured spectrum would follow its own motion instead.

Wall time and hardware
The phonons, the pair distributions and the neutron spectra together, in the learned potential, for S148 (30 atoms in the cell): 33 s on one H100 and 20 CPU cores, both shared with up to five other calculations.
